# Fermi surface and conduction: Fr3Pd5, polymorph S10

Fr3Pd5 is treated as an alloy, with no charges.

The Fermi surface of state S10, which stands for 100% of the polymorph at 300 K (VASP, r²SCAN without spin polarisation or U; no spin–orbit coupling; BoltzTraP2; directions are Cartesian; ± is the change on a mesh twice as coarse)
| Quantity at 300 K | Value |
| --- | --- |
| Bands that are partly filled | 5 |
| The widest one's width (eV) | 1.35 |
| States per eV and atom | 0.58 ± 0.06 |
| Mean σ/τ (10¹⁹ S/(m s)) | 18 ± 10 |
| Unscreened plasma energy along (0.09, 0.99, −0.07) (eV) | 1.28 ± 0.03 |
| Unscreened plasma energy along (−0.38, 0.10, 0.92) (eV) | 3.4 ± 1.6 |
| Unscreened plasma energy along (0.92, −0.06, 0.38) (eV) | 3.7 ± 0.9 |
| Root mean square speed (10⁶ m/s) | 0.46 |
| Resistivity times free path, for grains side by side (10⁻¹⁶ Ω m²) | 29 ± 18 |
| Seebeck coefficient with one time between collisions (μV/K) | +7.8 ± 0.5 |

Conditions
Two bands touch within 0.1 eV of the Fermi level. The Fourier series rounds that crossing, which tends to make the density of states too high and the speeds too low. Spin–orbit coupling, which is strong on Fr, may split bands and reshape the sheets.

Wall time and hardware
VASP, r²SCAN, the density and the bands on the dense mesh, with their sums; 16 atoms; 4284 s on 16 CPUs (AMD EPYC)
